# Phonons of CdO in DFT: Cd5Bi6PbO18F6

Calculated with VASP (r²SCAN+rVV10) and phonopy.

## The displacements

| Run | Atom | Displacement (Å) | Energy above the undisplaced cell (meV) | Restoring force over displacement (eV/Å²) | Electronic steps |
| --- | --- | --- | --- | --- | --- |
| 1 | O 1 | 0.0000 0.0141 0.0141 | 1.42 | 6.821 | 9 |
| 2 | Cd 28 | 0.0000 0.0141 0.0141 | 1.77 | 8.561 | 9 |
| 3 | O 1 | 0.0000 −0.0141 −0.0141 | 1.42 | 6.821 | 9 |
| 4 | Cd 28 | 0.0000 −0.0141 −0.0141 | 1.77 | 8.565 | 9 |

## The run that the report quotes

```
DAV:   3    -0.759444725503E+03    0.84467E-02   -0.71565E-02  3904   0.824E-01    0.966E-01
DAV:   4    -0.759444586904E+03    0.13860E-03   -0.70497E-03  4168   0.532E-01    0.169E-01
DAV:   5    -0.759444599583E+03   -0.12679E-04   -0.16074E-03  3736   0.144E-01    0.623E-02
DAV:   6    -0.759444628170E+03   -0.28588E-04   -0.46026E-04  4208   0.752E-02    0.601E-02
DAV:   7    -0.759444612965E+03    0.15205E-04   -0.97981E-05  3744   0.527E-02    0.913E-03
DAV:   8    -0.759444603456E+03    0.95090E-05   -0.13350E-05  3152   0.117E-02    0.455E-03
DAV:   9    -0.759444603944E+03   -0.48741E-06   -0.92325E-07  1888   0.481E-03
   1 F= -.75944460E+03 E0= -.75944253E+03  d E =-.415785E-02
```

```
  FREE ENERGIE OF THE ION-ELECTRON SYSTEM (eV)
  ---------------------------------------------------
  free  energy   TOTEN  =      -759.44460394 eV

  energy  without entropy=     -759.44044609  energy(sigma->0) =     -759.44252502
 POSITION                                       TOTAL-FORCE (eV/Angst)
 -----------------------------------------------------------------------------------
      0.00000      0.00000      0.00000         0.005104      0.002803      0.002803
      0.00000      2.34428      2.34428         0.000041     -0.005831     -0.005831
      0.00000      4.68855      4.68855        -0.004996      0.002809      0.002809
      2.34428      0.00000      2.34428         0.000000     -0.029098     -0.005548
      2.34428      2.34428      4.68855        -0.000000     -0.006091     -0.025423
      2.34428      4.68855      7.03283        -0.000000      0.006069      0.006002
      4.68855      0.00000      4.68855         0.000003     -0.002253     -0.002225
      4.68855      2.34428      7.03283         0.003601     -0.000051      0.002397
      4.68855      4.68855      9.37710        -0.003615      0.002455     -0.000059
      2.34428      2.34428      0.00000         0.000000     -0.005548     -0.029098
      2.34428      4.68855      2.34428        -0.000000     -0.025423     -0.006091
      2.34428      7.03283      4.68855        -0.000000      0.006002      0.006069
      4.68855      2.34428      2.34428        -0.000041     -0.005831     -0.005831
      4.68855      4.68855      4.68855         0.004996      0.002809      0.002809
      4.68855      7.03283      7.03283        -0.005104      0.002803      0.002803
      7.03283      2.34428      4.68855         0.003615     -0.000059      0.002455
      7.03283      4.68855      7.03283        -0.000003     -0.002225     -0.002253
      7.03283      7.03283      9.37710        -0.003601      0.002397     -0.000051
      4.68855      4.68855      0.00000         0.000003     -0.002225     -0.002253
      4.68855      7.03283      2.34428         0.003601      0.002397     -0.000051
      4.68855      9.37710      4.68855        -0.003615     -0.000059      0.002455
      7.03283      4.68855      2.34428         0.003615      0.002455     -0.000059
      7.03283      7.03283      4.68855        -0.000003     -0.002253     -0.002225
      7.03283      9.37710      7.03283        -0.003601     -0.000051      0.002397
      9.37710      4.68855      4.68855        -0.000000     -0.001177     -0.001177
      9.37710      7.03283      7.03283        -0.000000     -0.001192     -0.001192
      9.37710      9.37710      9.37710        -0.000000      0.001613      0.001613
      2.34427      2.33013      2.33013        -0.000000      0.121130      0.121130
      2.34427      4.68855      4.68855        -0.000000     -0.023068     -0.023068
      2.34427      7.03283      7.03283        -0.000000     -0.023737     -0.023737
      4.68855      2.34427      4.68855        -0.016971      0.003672     -0.006361
      4.68855      4.68855      7.03283         0.000016     -0.002599     -0.002544
      4.68855      7.03283      9.37710         0.017148     -0.006307      0.003788
      7.03283      2.34427      7.03283        -0.017148      0.003788     -0.006307
      7.03283      4.68855      9.37710         0.016971     -0.006361      0.003672
      7.03283      7.03283     11.72138        -0.000016     -0.002544     -0.002599
      4.68855      4.68855      2.34427        -0.016971     -0.006361      0.003672
      4.68855      7.03283      4.68855         0.000016     -0.002544     -0.002599
      4.68855      9.37710      7.03283         0.017148      0.003788     -0.006307
      7.03283      4.68855      4.68855        -0.003276      0.000709      0.000709
      7.03283      7.03283      7.03283         0.003326      0.000745      0.000745
      7.03283      9.37710      9.37710        -0.000061     -0.001594     -0.001594
      9.37710      4.68855      7.03283        -0.000000      0.010687      0.010768
      9.37710      7.03283      9.37710        -0.000000     -0.008430     -0.001625
      9.37710      9.37710     11.72138        -0.000000     -0.001566     -0.008419
      7.03283      7.03283      2.34427        -0.017148     -0.006307      0.003788
      7.03283      9.37710      4.68855         0.016971      0.003672     -0.006361
      7.03283     11.72138      7.03283        -0.000016     -0.002599     -0.002544
      9.37710      7.03283      4.68855        -0.000000      0.010768      0.010687
      9.37710      9.37710      7.03283        -0.000000     -0.001625     -0.008430
      9.37710     11.72138      9.37710        -0.000000     -0.008419     -0.001566
     11.72138      7.03283      7.03283        -0.003326      0.000745      0.000745
     11.72138      9.37710      9.37710         0.000061     -0.001594     -0.001594
     11.72138     11.72138     11.72138         0.003276      0.000709      0.000709
 -----------------------------------------------------------------------------------
    total drift:                                0.000000      0.000373      0.000374
```

## Frequencies at the wave vectors that the supercell holds, in THz

(0.000, −0.333, −0.333): 2.63 2.63 5.06 9.64 9.64 12.25

(−0.333, 0.000, 0.000): 2.78 2.78 5.41 7.32 7.32 13.94

(−0.333, −0.333, 0.333): 3.29 4.08 5.01 8.25 11.24 12.14
